# Carrier masses: RbXeF3, polymorph S8

The nominal charges in RbXeF3 are Rb +1, Xe +2 and F -1.

Band edges (VASP, r²SCAN without spin–orbit coupling; interpolated by BoltzTraP2)
| State | Share that it stands for at 300 K | k-points | Valence top (eV) | Conduction bottom (eV) | Gap (eV) | Fit's miss at held-out points (meV) |
| --- | --- | --- | --- | --- | --- | --- |
| S8 | 1.00 | 84 | −0.912 | 1.061 | 1.973 | 5.4 |

Effective masses at 300 K and a net doping of 10¹⁷ per cm³, in mₑ (BoltzTraP2; the conductivity mass is the harmonic mean of three perpendicular axes; k and [u v w], a lattice direction within 8°, refer to the cell that was run, which may be oblique and unlike the conventional one, and directions in round brackets are Cartesian in its frame; ± is the largest change with a tenth of the k-points left out)
| State | Carriers | Edge's character in the run that relaxed the cell | Edge at k | Valleys there, with spin | Band's width (eV) | Conductivity mass | Lightest | Heaviest | Density-of-states mass |
| --- | --- | --- | --- | --- | --- | --- | --- | --- | --- |
| S8 | holes | F p 89% | (−0.354, 0, 0) | 4 | 0.06 | over 30 | 28 along [−1 0 0] | over 30 along [0 0 −1] | flat |
| S8 | electrons | Xe p 49%, F p 41% | (0, −0.3, 0) | 4 | 0.84 | 1.73 ± 0.13 | 0.80 along [0 −1 0] | over 30 along [0 0 −1] | 3.3 |

The undoped crystal, with the gap for atoms at rest widened by 3.85 eV, as the dielectric-dependent hybrid of r²SCAN widens it
| State | T (K) | Gap (eV) | N_c (per cm³) | N_v (per cm³) | Carriers of each kind (per cm³) |
| --- | --- | --- | --- | --- | --- |
| S8 | 300 | 5.83 | 1.5×10²⁰ | 3.6×10²¹ | 8.3×10⁻²⁹ |
| S8 | 600 | 5.83 | 3.7×10²⁰ | 7.7×10²¹ | 5.7×10⁻⁴ |
| S8 | 900 | 5.83 | 6.4×10²⁰ | 1.1×10²² | 1.3×10⁵ |

The doped crystal at 300 K with one time between collisions (none for a conductivity mass over 3, and no Hall factor across an axis with such a mass)
| State | Carriers | Hall factor at 10¹⁷, for a field along the lightest, middle and heaviest axes |
| --- | --- | --- |
| S8 | electrons | none, none, 1.01 |

No mobility from the Boltzmann equation
For holes: The holes' conductivity mass is over 3 electron masses, so they would go only about an atomic spacing between collisions, and band transport doesn't describe them.
For electrons: It would need the static permittivity and the elastic constants of this cell from DFT.

The density's run stopped on the change in energy, with its residual still at 0.023, so its levels may not have settled fully,
  which no error bar covers.

Wall time and hardware
VASP, r²SCAN, the density and the bands at 84 k-points, with their fit; 20 atoms; 1319 s on 16 CPUs (AMD EPYC)
BoltzTraP2, four fits of the bands with their transport sums; 20 atoms; 19 s on 4 CPUs (AMD EPYC)
BoltzTraP2, one fit with the sums for the Hall factor; 20 atoms; 10 s on 16 CPUs (AMD EPYC)
